# Excerpts of the magnetic runs: Li2Pb3XeO9 (part 2 of 3)

These runs are our DFT code's, and start from VASP's structure. Unless another functional is named they are based on r²SCAN, with a Hubbard U where the polymorph has one.

The nominal charges in Li2Pb3XeO9 are Li +1, Pb +4, Xe +4 and O -2.

Our DFT code, the lowest of the runs with spin–orbit coupling, polymorph S1. Fully relativistic potentials give this energy a zero of its own
Magnetization: |M| = 0.0000 μB,  M = (-0.0000, +0.0000, +0.0000) μB
E sigma→0 (E₀):  -372755.937784 eV

Our DFT code, high-frequency dielectric response in HSE06, polymorph S1
The run left the spins that it started with, so it sets no share of exact exchange, and the final method is HSE06+D4.

On the structure relaxed in HSE06+D4, polymorph S1 (120 atoms, P1, 18.337 Å³ an atom). The gaps are between the points of a coarse k-mesh, and so are upper limits
method and order          E (eV)        gap (eV)  net moment (μB)  moments (μB)
HSE06+D4, lowest order    -373114.5141  1.904     -2.0             O |m| 0.00 to 0.58
HSE06+D4, parallel spins  -373114.9456  1.901     16.0             O |m| 0.00 to 0.58
runs in which some moments turned over or changed size, to under a third, and which so ended in another state than they started in: that relaxation; the first row
the run started with parallel spins ended with some of them reversed
runs in which an O₂ molecule lost its spin, a fault of convergence that leaves the energy too high and can make the gap far too small: that relaxation; the first row

The lowest order's own cell after that relaxation, and its moments over 0.3 μB, polymorph S1. Some moments turned over or were lost in that relaxation, so this is no longer the lowest order
a =   6.5660  -0.0017  -0.0099  (Å; length 6.566)
b =  -0.8232   8.7609  16.7532  (Å; length 18.924)
c =  -0.7673 -11.2786  16.6871  (Å; length 20.156)
element  fractional position   moment (μB)
O        0.7417 0.7823 0.0652  +0.57
O        0.7509 0.7647 0.0161  +0.54
O        0.6844 0.1938 0.8190  +0.55
O        0.8638 0.2033 0.8231  +0.55
O        0.7315 0.4762 0.4510  -0.57
O        0.1572 0.8848 0.9698  -0.56
O        0.3350 0.8761 0.9684  -0.55
O        0.8678 0.5245 0.4368  -0.54
O        0.7422 0.2834 0.5649  -0.57
O        0.7466 0.2648 0.5162  -0.54
O        0.6844 0.6944 0.3177  -0.55
O        0.8636 0.7028 0.3239  -0.55
O        0.7303 0.9753 0.9509  +0.57
O        0.1533 0.3816 0.4704  +0.56
O        0.3335 0.3809 0.4666  +0.55
O        0.2918 0.1044 0.8956  -0.53
O        0.3023 0.0653 0.8640  -0.57
O        0.8645 0.0244 0.9363  +0.54

Our DFT code, HSE06+D4, polymorph S1: the lowest order once more, with slower mixing and whole bands filled, since none of the final hybrid runs ended in it. It is on the structure that r²SCAN+D4 relaxed, at 500 eV and on a 2×1×1 k-mesh
Crystal: 120 atoms, lattice volume = 2216.542 Å³
Magnetization: 0.0000 μB (440.0000 up, 440.0000 down)
Absolute magnetization: 20.6437 μB (∫|ρ↑−ρ↓|, with the PAW one-centre terms)
E sigma→0 (E₀):  -373114.440054 eV
gap on that mesh (eV): 1.736
element  moment in r²SCAN (μB)  in HSE06 (μB)
O        +0.58                  +0.58
O        +0.56                  +0.55
O        +0.56                  +0.56
O        +0.57                  +0.57
O        -0.58                  -0.58
O        -0.57                  -0.57
O        -0.57                  -0.56
O        +0.54                  +0.54
O        +0.59                  +0.59
O        -0.55                  -0.55
O        -0.58                  -0.58
O        -0.56                  -0.55
O        -0.56                  -0.56
O        -0.57                  -0.57
O        +0.58                  +0.58
O        +0.57                  +0.57
O        +0.57                  +0.56
O        -0.54                  -0.54
O        -0.59                  -0.59
O        +0.55                  +0.55

Starting structure, polymorph S2, as r²SCAN+rVV10 relaxed it
atoms  volume (Å³ an atom)
60     18.014

The state that goes on, after relaxation of the cell and atoms in r²SCAN+D4, polymorph S2
state    atoms  volume (Å³ an atom)  space group  E (eV)         gap (eV)  moments (μB)
start 1  60     18.457               P1           -186782.09193  1.1       O |m| 0.00 to 0.59

The primitive cell to which the supercells and wavevectors below refer, and its spins, polymorph S2
a =   6.6299  -0.0032  -0.0543  (Å; length 6.630)
b =  -0.0476  10.0998   0.0130  (Å; length 10.100)
c =  -2.2013  -0.9473  16.5557  (Å; length 16.728)
element  fractional position   moment (μB)
O        0.6317 0.9087 0.9175  +0.57
O        0.4186 0.4970 0.9797  +0.56
O        0.1492 0.9745 0.9550  +0.59
O        0.5270 0.2032 0.9465  +0.59
O        0.9515 0.3315 0.0295  +0.55


The order that is called the lowest from here on, polymorph S2
uududddudu in 101/011/002
By total energy a primitive cell, a run in another supercell lies below it, because the two supercells' parallel starts differ by more than its lead over that run. Its own supercell's parallel start ended with moments of other sizes, so that lead doesn't compare spin orders, and this order may not be the lowest.

Heisenberg fit, E = −Σ J s·s′ over pairs of unit spins within 13.5 Å, polymorph S2: 18 orders, rms energy 58.481 meV, rms miss of an order that is left out 58.481 meV
pair  distance (Å)  pairs a cell  J (meV)         error (meV)
O–O   3.31–3.50     5             not determined
O–O   3.73–3.89     3             not determined
O–O   4.00–4.07     2             not determined
O–O   4.35–4.38     2             not determined
O–O   5.50–5.50     1             not determined
O–O   5.74–5.88     3             not determined
O–O   6.40–6.59     3             not determined
O–O   6.62–6.80     8             not determined
O–O   6.90–7.05     3             not determined
O–O   7.12–7.19     3             not determined
O–O   7.66–7.66     1             not determined
O–O   8.05–8.05     1             not determined
O–O   8.39–8.41     2             not determined
O–O   8.65–8.72     4             not determined
O–O   9.07–9.17     3             not determined
O–O   9.33–9.53     4             not determined
O–O   9.54–9.65     4             not determined
O–O   9.76–9.76     1             not determined
O–O   9.97–10.15    10            not determined
O–O   10.21–10.36   3             not determined
O–O   10.45–10.48   2             not determined
O–O   10.72–10.74   2             not determined
O–O   11.82–12.01   5             not determined
O–O   12.05–12.16   11            not determined
O–O   12.25–12.43   4             not determined
O–O   12.47–12.64   5             not determined
O–O   12.91–13.07   3             not determined
O–O   13.26–13.43   12            not determined
a spin had nearly vanished in some of the runs that this fit was given, which can distort the couplings

No Monte Carlo for polymorph S2, as the fit doesn't determine the couplings: it misses an order that is left out by over two fifths of the rms energy
range of the orders' energies, a spin, over k_B (K): 601
a spin had nearly vanished in some of the runs, so this range can include the cost of losing it, and not only that of turning spins

The lowest order after its own relaxation in r²SCAN+D4, polymorph S2. A supercell has its own k-mesh, so this energy doesn't compare with the primitive cell's
state         atoms  volume (Å³ an atom)  space group  E (eV)         gap (eV)  moments (μB)
lowest order  120    18.446               P1           -373564.28016  1.088     O |m| 0.00 to 0.59


Our DFT code, the lowest of the runs with spin–orbit coupling, polymorph S2. Fully relativistic potentials give this energy a zero of its own
Magnetization: |M| = 0.0000 μB,  M = (-0.0000, +0.0000, -0.0000) μB
E sigma→0 (E₀):  -372756.042437 eV

Our DFT code, high-frequency dielectric response in HSE06, polymorph S2
The run left the spins that it started with, so it sets no share of exact exchange, and the final method is HSE06+D4.

On the structure relaxed in HSE06+D4, polymorph S2 (120 atoms, P1, 18.273 Å³ an atom). The gaps are between the points of a coarse k-mesh, and so are upper limits
method and order          E (eV)         gap (eV)  net moment (μB)  moments (μB)
HSE06+D4, lowest order    -373114.48855  1.912     2.0              O |m| 0.00 to 0.58
HSE06+D4, parallel spins  -373114.04304  1.91      8.0              O |m| 0.00 to 0.58
runs in which some moments turned over or changed size, to under a third, and which so ended in another state than they started in: the first row; the second row
runs in which an O₂ molecule lost its spin, a fault of convergence that leaves the energy too high and can make the gap far too small: the first row; the second row

The lowest order's own cell after that relaxation, and its moments over 0.3 μB, polymorph S2
a =   6.5271  10.0196   0.0027  (Å; length 11.958)
b =   6.6082 -10.0174  -0.0508  (Å; length 12.001)
c =  -4.4633   0.9174 -16.6437  (Å; length 17.256)
element  fractional position   moment (μB)
O        0.3039 0.3907 0.0951  +0.55
O        0.2336 0.3904 0.1395  +0.56
O        0.9688 0.4691 0.0249  +0.55
O        0.0568 0.5140 0.0780  +0.56
O        0.0747 0.0968 0.0476  -0.58
O        0.8849 0.6846 0.0498  +0.57
O        0.3219 0.1338 0.9849  -0.54
O        0.6303 0.2979 0.9710  -0.54
O        0.1766 0.7415 0.0015  +0.57
O        0.5298 0.4913 0.0092  +0.53
O        0.8039 0.8907 0.0951  -0.55
O        0.7336 0.8904 0.1395  -0.56
O        0.4688 0.9691 0.0249  -0.55
O        0.5568 0.0140 0.0780  -0.56
O        0.5747 0.5968 0.0476  +0.58
O        0.3849 0.1846 0.0498  -0.57
O        0.8219 0.6339 0.9849  +0.54
O        0.1303 0.7980 0.9710  +0.54
O        0.6766 0.2415 0.0015  -0.57
O        0.0298 0.9912 0.0092  -0.53

Our DFT code, HSE06+D4, polymorph S2: the lowest order once more, with slower mixing and whole bands filled, since none of the final hybrid runs ended in it. It is on the structure that r²SCAN+D4 relaxed, at 500 eV and on a 1×1×1 k-mesh
Crystal: 120 atoms, lattice volume = 2213.534 Å³
Magnetization: 0.0000 μB (440.0000 up, 440.0000 down)
Absolute magnetization: 20.6545 μB (∫|ρ↑−ρ↓|, with the PAW one-centre terms)
E sigma→0 (E₀):  -373114.429115 eV
gap on that mesh (eV): 1.769
element  moment in r²SCAN (μB)  in HSE06 (μB)
O        +0.56                  +0.56
O        +0.57                  +0.57
O        +0.56                  +0.56
O        +0.58                  +0.57
O        -0.59                  -0.59
O        +0.58                  +0.58
O        -0.55                  -0.55
O        -0.55                  -0.55
O        +0.58                  +0.58
O        +0.54                  +0.54
O        -0.56                  -0.56
O        -0.57                  -0.57
O        -0.56                  -0.56
O        -0.58                  -0.57
O        +0.59                  +0.59
O        -0.58                  -0.58
O        +0.55                  +0.55
O        +0.55                  +0.55
O        -0.58                  -0.58
O        -0.54                  -0.54

Starting structure, polymorph S3, as r²SCAN+rVV10 relaxed it
atoms  volume (Å³ an atom)
60     18.027

The state that goes on, after relaxation of the cell and atoms in r²SCAN+D4, polymorph S3
state    atoms  volume (Å³ an atom)  space group  E (eV)         gap (eV)  moments (μB)
start 1  60     18.285               P1           -186782.07338  1.081     O |m| 0.00 to 0.59

The primitive cell to which the supercells and wavevectors below refer, and its spins, polymorph S3
a =   6.6315   0.0023  -0.1221  (Å; length 6.633)
b =  -0.0242  10.1007   0.0238  (Å; length 10.101)
c =  -0.8369  -1.5380  16.3908  (Å; length 16.484)
element  fractional position   moment (μB)
O        0.7315 0.6841 0.8745  +0.58
O        0.6302 0.3315 0.0240  +0.58
O        0.5505 0.9687 0.8640  +0.57
O        0.0114 0.9552 0.8305  +0.56
O        0.2213 0.1907 0.9997  +0.54


The order that is called the lowest from here on, polymorph S3
ududu in 100/010/001

Orders of polymorph S3 that are left out of that ranking and of the fit
supercell    spins       above parallel (meV a primitive cell)  why
100/011/002  uuuuuddddd  -259.683                               The parallel start in this cell ended well above those in other cells.
100/011/002  uuududddud  -1002.044                              The parallel start in this cell ended well above those in other cells.
100/011/002  ududdduduu  -1004.925                              The parallel start in this cell ended well above those in other cells.
100/011/002  uuddddduuu  -997.394                               The parallel start in this cell ended well above those in other cells.
100/011/002  uddduduuud  -998.473                               The parallel start in this cell ended well above those in other cells.
100/011/002  udduuduudd  -998.077                               The parallel start in this cell ended well above those in other cells.
100/011/002  dduddduduu  -756.598                               The parallel start in this cell ended well above those in other cells.
100/011/002  uuuuuddddd  -994.210                               The parallel start in this cell ended well above those in other cells.
100/011/002  uduudduddu  -996.636                               The parallel start in this cell ended well above those in other cells.
100/011/002  uddudduudu  -996.635                               The parallel start in this cell ended well above those in other cells.

Heisenberg fit, E = −Σ J s·s′ over pairs of unit spins within 13.5 Å, polymorph S3: 23 orders, rms energy 139.634 meV, rms miss of an order that is left out 136.471 meV
pair  distance (Å)  pairs a cell  J (meV)         error (meV)
O–O   3.12–3.29     4             not determined
O–O   3.38–3.55     2             not determined
O–O   3.60–3.79     2             not determined
O–O   3.81–3.81     1             not determined
O–O   4.71–4.71     1             not determined
O–O   5.04–5.21     2             not determined
O–O   5.27–5.27     1             not determined
O–O   6.10–6.30     3             not determined
O–O   6.33–6.45     3             not determined
O–O   6.63–6.64     6             not determined
O–O   6.84–7.00     2             not determined
O–O   7.23–7.38     3             not determined
O–O   7.87–7.97     3             not determined
O–O   8.16–8.25     3             not determined
O–O   8.44–8.63     2             not determined
O–O   8.68–8.68     1             not determined
O–O   8.93–8.99     3             not determined
O–O   9.20–9.35     3             not determined
O–O   9.40–9.60     4             not determined
O–O   9.82–10.01    4             not determined
O–O   10.10–10.21   9             not determined
O–O   10.40–10.57   2             not determined
O–O   10.95–11.13   4             not determined
O–O   11.19–11.27   2             not determined
O–O   11.42–11.57   4             not determined
O–O   11.67–11.86   4             not determined
O–O   12.07–12.10   10            not determined
O–O   12.28–12.29   2             not determined
O–O   12.49–12.67   3             not determined
O–O   12.74–12.91   3             not determined
O–O   13.09–13.27   7             not determined
O–O   13.31–13.48   4             not determined
a spin had nearly vanished in some of the runs that this fit was given, which can distort the couplings




No Monte Carlo for polymorph S3, as the fit doesn't determine the couplings: it misses an order that is left out by over two fifths of the rms energy
range of the orders' energies, a spin, over k_B (K): 1.09e+03
a spin had nearly vanished in some of the runs, so this range can include the cost of losing it, and not only that of turning spins

The lowest order after its own relaxation in r²SCAN+D4, polymorph S3
state         atoms  volume (Å³ an atom)  space group  E (eV)         gap (eV)  moments (μB)
lowest order  60     18.296               P1           -186782.10508  1.083     O |m| 0.00 to 0.59



Our DFT code, the lowest of the runs with spin–orbit coupling, polymorph S3. Fully relativistic potentials give this energy a zero of its own
Magnetization: |M| = 1.9995 μB,  M = (+1.4139, +1.4138, -0.0000) μB
E sigma→0 (E₀):  -186377.977797 eV

Our DFT code, high-frequency dielectric tensor by linear response in HSE06, polymorph S3, and the hybrid's share of exact exchange
  3.628   -0.033    0.027
 -0.033    3.287   -0.049
  0.027   -0.049    2.943
3 / trace = 3 / 9.858 = 0.304
Our DFT code warned that the k-mesh looks too coarse for this response.

On the structure relaxed in r2SCAN+EpsX+D4, polymorph S3 (60 atoms, P1, 17.866 Å³ an atom). The gaps are between the points of a coarse k-mesh, and so are upper limits
method and order                E (eV)         gap (eV)  net moment (μB)  moments (μB)
r2SCAN+EpsX+D4, lowest order    -186724.73137  3.248     2.0              O |m| 0.00 to 0.59
r2SCAN+EpsX+D4, parallel spins  -186724.70734  3.249     10.0             O |m| 0.00 to 0.59
HSE06+D4, lowest order          -186557.32207  2.001     2.0              O |m| 0.00 to 0.57

The lowest order's own cell after that relaxation, and its moments over 0.3 μB, polymorph S3
a =   6.5270  -0.0031  -0.0868  (Å; length 6.528)
b =  -0.0305   9.9606   0.0907  (Å; length 9.961)
c =  -0.7326  -1.4066  16.4855  (Å; length 16.562)
element  fractional position   moment (μB)
O        0.7632 0.6921 0.8693  +0.58
O        0.7492 0.7016 0.7985  +0.56
O        0.6262 0.3323 0.0251  -0.57
O        0.8059 0.3194 0.0297  -0.56
O        0.5673 0.9731 0.8778  +0.57
O        0.0242 0.9483 0.8249  -0.56
O        0.0927 0.9063 0.8856  -0.59
O        0.2142 0.1874 0.9983  +0.54
O        0.2352 0.1970 0.9287  +0.59
O        0.6377 0.0338 0.9369  +0.56

Starting structure, polymorph S4, as r²SCAN+rVV10 relaxed it
atoms  volume (Å³ an atom)
60     17.922

The state that goes on, after relaxation of the cell and atoms in r²SCAN+D4, polymorph S4
state    atoms  volume (Å³ an atom)  space group  E (eV)         gap (eV)  moments (μB)
start 1  60     18.504               P1           -186782.08495  1.1       O |m| 0.00 to 0.60

The primitive cell to which the supercells and wavevectors below refer, and its spins, polymorph S4
a =   6.6279  -0.0068   0.0303  (Å; length 6.628)
b =  -0.0420  10.0924   0.0399  (Å; length 10.093)
c =  -1.4583  -0.6908  16.5883  (Å; length 16.667)
element  fractional position   moment (μB)
O        0.6235 0.9395 0.9105  +0.56
O        0.5634 0.5151 0.9896  +0.56
O        0.1489 0.9670 0.9470  +0.60
O        0.4243 0.2241 0.9463  +0.59
O        0.9618 0.3338 0.0292  +0.55



Orders of polymorph S4 that are left out of that ranking and of the fit
supercell    spins       above parallel (meV a primitive cell)  why
101/011/002  uddudduudu  -751.800                               The parallel start in this cell ended well above those in other cells.
101/011/002  uuddudduud  -992.871                               The parallel start in this cell ended well above those in other cells.
101/011/002  uuuddddduu  -989.601                               The parallel start in this cell ended well above those in other cells.
101/011/002  uddudduudu  -998.201                               The parallel start in this cell ended well above those in other cells.
101/011/002  ududududud  -998.968                               The parallel start in this cell ended well above those in other cells.
101/011/002  uduuududdd  -997.989                               The parallel start in this cell ended well above those in other cells.
101/011/002  uuduuddudd  -990.931                               The parallel start in this cell ended well above those in other cells.

Heisenberg fit, E = −Σ J s·s′ over pairs of unit spins within 13.5 Å, polymorph S4: 26 orders, rms energy 49.153 meV, rms miss of an order that is left out 49.155 meV
pair  distance (Å)  pairs a cell  J (meV)         error (meV)
O–O   3.08–3.27     2             not determined
O–O   3.55–3.60     4             not determined
O–O   3.79–3.98     5             not determined
O–O   4.82–4.82     1             not determined
O–O   5.55–5.55     1             not determined
O–O   5.79–5.94     2             not determined
O–O   6.18–6.28     2             not determined
O–O   6.42–6.58     4             not determined
O–O   6.63–6.64     6             not determined
O–O   6.89–7.00     4             not determined
O–O   7.22–7.33     2             not determined
O–O   7.77–7.77     1             not determined
O–O   8.11–8.30     2             not determined
O–O   8.36–8.37     2             not determined
O–O   8.67–8.86     2             not determined
O–O   8.95–9.14     4             not determined
O–O   9.15–9.31     4             not determined
O–O   9.59–9.77     3             not determined
O–O   9.79–9.97     5             not determined
O–O   10.09–10.18   6             not determined
O–O   10.30–10.38   3             not determined
O–O   10.55–10.73   3             not determined
O–O   10.89–10.89   1             not determined
O–O   11.17–11.17   1             not determined
O–O   11.55–11.68   3             not determined
O–O   11.80–11.84   2             not determined
O–O   12.03–12.20   15            not determined
O–O   12.30–12.35   2             not determined
O–O   12.79–12.95   4             not determined
O–O   13.01–13.01   1             not determined
O–O   13.23–13.40   12            not determined
a spin had nearly vanished in some of the runs that this fit was given, which can distort the couplings




No Monte Carlo for polymorph S4, as the fit doesn't determine the couplings: it misses an order that is left out by over two fifths of the rms energy
range of the orders' energies, a spin, over k_B (K): 599
a spin had nearly vanished in some of the runs, so this range can include the cost of losing it, and not only that of turning spins

The lowest order after its own relaxation in r²SCAN+D4, polymorph S4. A supercell has its own k-mesh, so this energy doesn't compare with the primitive cell's
state         atoms  volume (Å³ an atom)  space group  E (eV)         gap (eV)  moments (μB)
lowest order  120    18.504               P1           -373564.27242  1.085     O |m| 0.00 to 0.59


Our DFT code, the lowest of the runs with spin–orbit coupling, polymorph S4. Fully relativistic potentials give this energy a zero of its own
Magnetization: |M| = 0.0000 μB,  M = (+0.0000, +0.0000, +0.0000) μB
E sigma→0 (E₀):  -372755.975062 eV

Our DFT code, high-frequency dielectric response in HSE06, polymorph S4
The run left the spins that it started with, so it sets no share of exact exchange, and the final method is HSE06+D4.

On the structure relaxed in HSE06+D4, polymorph S4 (120 atoms, P1, 18.308 Å³ an atom). The gaps are between the points of a coarse k-mesh, and so are upper limits
method and order          E (eV)         gap (eV)  net moment (μB)  moments (μB)
HSE06+D4, lowest order    -373114.98361  1.9       0.0              O |m| 0.00 to 0.58
HSE06+D4, parallel spins  -373114.07795  1.897     8.0              O |m| 0.00 to 0.58
runs in which some moments turned over or changed size, to under a third, and which so ended in another state than they started in: the second row
runs in which an O₂ molecule lost its spin, a fault of convergence that leaves the energy too high and can make the gap far too small: the second row


Starting structure, polymorph S5, as r²SCAN+rVV10 relaxed it
atoms  volume (Å³ an atom)
60     17.956

The state that goes on, after relaxation of the cell and atoms in r²SCAN+D4, polymorph S5
state    atoms  volume (Å³ an atom)  space group  E (eV)         gap (eV)  moments (μB)
start 1  60     18.482               P1           -186782.07403  1.091     O |m| 0.00 to 0.59

The primitive cell to which the supercells and wavevectors below refer, and its spins, polymorph S5
a =   6.6283   0.0066  -0.0194  (Å; length 6.628)
b =  -0.0429  10.1073   0.1081  (Å; length 10.108)
c =  -2.3631  -1.0257  16.5480  (Å; length 16.747)
element  fractional position   moment (μB)
O        0.3837 0.9334 0.8888  +0.56
O        0.4170 0.4945 0.9792  +0.56
O        0.8840 0.9801 0.9395  +0.59
O        0.5614 0.2029 0.9625  +0.59
O        0.9767 0.3352 0.0277  +0.56

